# A search under pressure: Hf8GaMo4

DFT here is VASP in r²SCAN+rVV10.

S2 at 5 GPa, as DFT relaxed it:
C2; a 5.261, b 9.061, c 10.451, α 90.0, β 103.4, γ 90.0
Hf 4c 0.374 0.002 0.237
Hf 4c 0.380 0.671 0.242
Hf 4c 0.567 0.334 0.646
Hf 4c 0.776 0.867 0.079
Ga 2a 0.500 0.610 0.000
Mo 4c 0.751 0.086 0.500
Mo 2b 0.500 0.838 0.500
Mo 2a 0.500 0.127 0.000
Hf has 12 to 14 neighbours at 2.70–3.47 Å; Ga has 10 neighbours at 2.63–2.95 Å; Mo has 10 or 12 neighbours at 2.61–3.09 Å.

VASP's OSZICAR for S2 at 5 GPa, and the stress from its OUTCAR, to which the script adds a correction for the finite basis (the Pulay stress):
       N       E                     dE             d eps       ncg     rms          rms(c)
DAV:   1     0.242759566466E+04    0.24276E+04   -0.10130E+05 22644   0.202E+03
DAV:   2    -0.168471716311E+03   -0.25961E+04   -0.25047E+04 32156   0.860E+02
DAV:   3    -0.541679863950E+03   -0.37321E+03   -0.35815E+03 33750   0.315E+02
DAV:   4    -0.570248306530E+03   -0.28568E+02   -0.26673E+02 37104   0.881E+01
DAV:   5    -0.572391790284E+03   -0.21435E+01   -0.20384E+01 36680   0.193E+01
DAV:   6    -0.572619350790E+03   -0.22756E+00   -0.22128E+00 38528   0.496E+00    0.265E+02
DAV:   7    -0.502094993810E+03    0.70524E+02   -0.59165E+00 32192   0.186E+01    0.271E+02
DAV:   8    -0.546619348221E+03   -0.44524E+02   -0.10049E+02 36472   0.462E+01    0.481E+02
DAV:   9    -0.498125832110E+03    0.48494E+02   -0.24457E+02 36488   0.889E+01    0.147E+01
DAV:  10    -0.499513404935E+03   -0.13876E+01   -0.24436E+01 29688   0.206E+01    0.955E+01
DAV:  11    -0.499897146662E+03   -0.38374E+00   -0.15559E+00 35194   0.495E+00    0.102E+02
DAV:  12    -0.499838785030E+03    0.58362E-01   -0.14044E-01 35696   0.142E+00    0.952E+01
DAV:  13    -0.499002759346E+03    0.83603E+00   -0.30971E+00 38258   0.816E+00    0.799E+01
DAV:  14    -0.499351501645E+03   -0.34874E+00   -0.78659E-01 30632   0.349E+00    0.447E+01
DAV:  15    -0.499386313342E+03   -0.34812E-01   -0.97698E-02 35264   0.141E+00    0.402E+01
DAV:  16    -0.499411040211E+03   -0.24727E-01   -0.15474E-02 35048   0.559E-01    0.336E+01
DAV:  17    -0.499416501835E+03   -0.54616E-02   -0.28810E-01 32936   0.202E+00    0.158E+01
DAV:  18    -0.499292353226E+03    0.12415E+00   -0.16889E-01 34240   0.199E+00    0.180E+01
DAV:  19    -0.499286890553E+03    0.54627E-02   -0.28215E-02 33352   0.949E-01    0.159E+01
DAV:  20    -0.499286311733E+03    0.57882E-03   -0.23835E-03 35488   0.209E-01    0.155E+01
DAV:  21    -0.499284670133E+03    0.16416E-02   -0.66128E-04 33200   0.114E-01    0.144E+01
DAV:  22    -0.499279807013E+03    0.48631E-02   -0.23800E-03 33808   0.202E-01    0.140E+01
DAV:  23    -0.499267328265E+03    0.12479E-01   -0.12673E-02 33712   0.423E-01    0.114E+01
DAV:  24    -0.499259767028E+03    0.75612E-02   -0.74429E-03 33480   0.283E-01    0.108E+01
DAV:  25    -0.499253223370E+03    0.65437E-02   -0.69494E-03 33648   0.336E-01    0.895E+00
DAV:  26    -0.499247677765E+03    0.55456E-02   -0.13783E-02 34440   0.560E-01    0.737E+00
DAV:  27    -0.499247688604E+03   -0.10839E-04   -0.17709E-03 36832   0.159E-01    0.693E+00
DAV:  28    -0.499248143966E+03   -0.45536E-03   -0.17738E-04 31504   0.570E-02    0.706E+00
DAV:  29    -0.499248363279E+03   -0.21931E-03   -0.11616E-04 31416   0.483E-02    0.721E+00
DAV:  30    -0.499246778546E+03    0.15847E-02   -0.13671E-02 31456   0.538E-01    0.394E+00
DAV:  31    -0.499247335002E+03   -0.55646E-03   -0.17368E-03 38136   0.162E-01    0.319E+00
DAV:  32    -0.499248227167E+03   -0.89216E-03   -0.69803E-04 35296   0.122E-01    0.318E+00
DAV:  33    -0.499246563264E+03    0.16639E-02   -0.70830E-03 33832   0.413E-01    0.166E+00
DAV:  34    -0.499246528415E+03    0.34850E-04   -0.12223E-03 33672   0.143E-01    0.548E-01
DAV:  35    -0.499246556198E+03   -0.27783E-04   -0.18278E-04 32944   0.437E-02    0.524E-01
DAV:  36    -0.499246566193E+03   -0.99956E-05   -0.70985E-05 31960   0.311E-02    0.519E-01
DAV:  37    -0.499246656712E+03   -0.90519E-04   -0.62109E-04 33368   0.121E-01    0.704E-01
DAV:  38    -0.499246637226E+03    0.19486E-04   -0.56608E-05 28704   0.323E-02    0.715E-01
DAV:  39    -0.499246605441E+03    0.31785E-04   -0.17243E-05 21888   0.238E-02    0.656E-01
DAV:  40    -0.499246576699E+03    0.28742E-04   -0.45468E-05 33048   0.273E-02    0.528E-01
DAV:  41    -0.499246553443E+03    0.23256E-04   -0.31275E-05 26984   0.271E-02    0.328E-01
DAV:  42    -0.499246551297E+03    0.21465E-05   -0.56431E-06 16336   0.115E-02
   1 F= -.49924655E+03 E0= -.49922019E+03  d E =-.527255E-01
  in kB      46.71042    49.88902    44.45914     0.00000    -0.00000    -0.10237
  external pressure =       47.02 kB  Pullay stress =        0.00 kB

S5 at 5 GPa, as DFT relaxed it:
P1; a 5.252, b 5.255, c 30.254, α 87.2, β 87.4, γ 60.3
Hf 0.961 0.620 0.913
Hf 0.637 0.266 0.912
Hf 0.487 0.652 0.755
Hf 0.831 0.983 0.717
Hf 0.306 0.954 0.861
Hf 0.293 0.935 0.952
Hf 0.162 0.299 0.755
Hf 0.815 0.966 0.808
Hf 0.530 0.674 0.580
Hf 0.192 0.341 0.581
Hf 0.594 0.156 0.421
Hf 0.936 0.488 0.383
Hf 0.844 0.015 0.528
Hf 0.856 0.001 0.620
Hf 0.252 0.820 0.418
Hf 0.839 0.547 0.476
Hf 0.618 0.192 0.244
Hf 0.291 0.855 0.243
Hf 0.941 0.573 0.092
Hf 0.279 0.914 0.055
Hf 0.952 0.538 0.198
Hf 0.949 0.513 0.285
Hf 0.604 0.246 0.075
Hf 0.953 0.050 0.152
Ga 0.310 0.460 0.834
Ga 0.811 0.461 0.834
Ga 0.354 0.516 0.501
Mo 0.343 0.992 0.668
Mo 0.281 0.428 0.999
Mo 0.788 0.428 0.998
Mo 0.439 0.505 0.333
Mo 0.842 0.493 0.668
Mo 0.342 0.491 0.668
Mo 0.325 0.030 0.497
Mo 0.788 0.921 0.999
Mo 0.937 0.004 0.333
Mo 0.440 0.003 0.333
Mo 0.449 0.557 0.152
Mo 0.449 0.048 0.152
Hf has 11 to 16 neighbours at 2.60–3.59 Å; Ga has 10 neighbours at 2.62–2.96 Å; Mo has 10 to 12 neighbours at 2.58–3.27 Å.

VASP's OSZICAR for S5 at 5 GPa, and the stress from its OUTCAR, to which the script adds a correction for the finite basis (the Pulay stress):
       N       E                     dE             d eps       ncg     rms          rms(c)
DAV:   1     0.734948479211E+04    0.73495E+04   -0.30482E+05 15000   0.207E+03
DAV:   2    -0.420450271614E+03   -0.77699E+04   -0.75098E+04 21180   0.881E+02
DAV:   3    -0.160893166070E+04   -0.11885E+04   -0.11427E+04 22530   0.334E+02
DAV:   4    -0.170905303759E+04   -0.10012E+03   -0.92992E+02 24615   0.983E+01
DAV:   5    -0.171719952645E+04   -0.81465E+01   -0.76131E+01 24270   0.223E+01
DAV:   6    -0.171830835128E+04   -0.11088E+01   -0.10658E+01 25995   0.587E+00    0.460E+02
DAV:   7    -0.150600385463E+04    0.21230E+03   -0.20100E+01 21120   0.195E+01    0.470E+02
DAV:   8    -0.166975023579E+04   -0.16375E+03   -0.34542E+02 24270   0.477E+01    0.785E+02
DAV:   9    -0.158537750185E+04    0.84373E+02   -0.10115E+03 24315   0.117E+02    0.132E+02
DAV:  10    -0.149989763009E+04    0.85480E+02   -0.33066E+02 21690   0.369E+01    0.992E+01
DAV:  11    -0.150585962536E+04   -0.59620E+01   -0.24960E+01 20085   0.102E+01    0.102E+02
DAV:  12    -0.150503584967E+04    0.82378E+00   -0.53718E+00 22200   0.422E+00    0.626E+01
DAV:  13    -0.150132169457E+04    0.37142E+01   -0.60647E+00 23655   0.380E+00    0.522E+01
DAV:  14    -0.149986712925E+04    0.14546E+01   -0.84311E+00 24375   0.483E+00    0.364E+01
DAV:  15    -0.149933996663E+04    0.52716E+00   -0.39957E+00 22740   0.291E+00    0.196E+01
DAV:  16    -0.149880187973E+04    0.53809E+00   -0.14634E+00 22695   0.261E+00    0.172E+01
DAV:  17    -0.149856916569E+04    0.23271E+00   -0.22378E-01 22995   0.118E+00    0.768E+00
DAV:  18    -0.149817583729E+04    0.39333E+00   -0.27550E-01 20835   0.132E+00    0.102E+01
DAV:  19    -0.149795902682E+04    0.21681E+00   -0.30053E-01 21765   0.126E+00    0.713E+00
DAV:  20    -0.149775258985E+04    0.20644E+00   -0.85071E-01 20370   0.262E+00    0.321E+00
DAV:  21    -0.149775779759E+04   -0.52077E-02   -0.79486E-02 23655   0.891E-01    0.118E+01
DAV:  22    -0.149775483919E+04    0.29584E-02   -0.83591E-03 23115   0.205E-01    0.912E+00
DAV:  23    -0.149775687088E+04   -0.20317E-02   -0.18270E-03 21405   0.986E-02    0.946E+00
DAV:  24    -0.149775142212E+04    0.54488E-02   -0.65987E-03 19845   0.190E-01    0.124E+01
DAV:  25    -0.149774513141E+04    0.62907E-02   -0.42975E-02 19920   0.450E-01    0.500E+00
DAV:  26    -0.149774570542E+04   -0.57402E-03   -0.50408E-03 23850   0.153E-01    0.363E+00
DAV:  27    -0.149774499509E+04    0.71033E-03   -0.57167E-04 21555   0.616E-02    0.311E+00
DAV:  28    -0.149774490919E+04    0.85898E-04   -0.87271E-05 19665   0.195E-02    0.314E+00
DAV:  29    -0.149774469640E+04    0.21279E-03   -0.34540E-05 13995   0.185E-02    0.294E+00
DAV:  30    -0.149774443865E+04    0.25775E-03   -0.35778E-03 23505   0.150E-01    0.175E+00
DAV:  31    -0.149774381546E+04    0.62319E-03   -0.30281E-03 24345   0.148E-01    0.161E+00
DAV:  32    -0.149774375063E+04    0.64831E-04   -0.58962E-04 22800   0.634E-02    0.141E+00
DAV:  33    -0.149774372547E+04    0.25153E-04   -0.70431E-05 16890   0.196E-02    0.129E+00
DAV:  34    -0.149774377105E+04   -0.45580E-04   -0.14543E-05 11205   0.139E-02    0.124E+00
DAV:  35    -0.149774342768E+04    0.34337E-03   -0.58446E-04 23550   0.588E-02    0.114E+00
DAV:  36    -0.149774340652E+04    0.21159E-04   -0.17853E-04 22845   0.288E-02    0.814E-01
DAV:  37    -0.149774338596E+04    0.20561E-04   -0.11389E-04 16440   0.254E-02    0.755E-01
DAV:  38    -0.149774335432E+04    0.31642E-04   -0.11175E-04 19395   0.226E-02    0.559E-01
DAV:  39    -0.149774334735E+04    0.69716E-05   -0.13226E-05 10080   0.126E-02
   1 F= -.14977433E+04 E0= -.14976622E+04  d E =-.162265E+00
  in kB      46.85168    46.68580    47.22216    -0.10683    -0.10124    -0.03239
  external pressure =       46.92 kB  Pullay stress =        0.00 kB

S12 at 5 GPa, as DFT relaxed it:
C2/m; a 16.881, b 3.304, c 17.158, α 90.0, β 90.1, γ 90.0
Hf 4i 0.724 0.500 0.066
Hf 4i 0.907 0.500 0.019
Hf 4i 0.737 0.000 0.763
Hf 4i 0.634 0.500 0.659
Hf 4i 0.824 0.500 0.637
Hf 4i 0.555 0.000 0.787
Hf 4i 0.872 0.500 0.818
Hf 4i 0.593 0.500 0.484
Ga 4i 0.981 0.000 0.901
Mo 4i 0.512 0.000 0.602
Mo 4i 0.661 0.500 0.870
Mo 4i 0.945 0.000 0.702
Mo 4i 0.717 0.000 0.548
Hf has 12 to 14 neighbours at 2.77–3.50 Å; Ga has 9 neighbours at 2.85–3.08 Å; Mo has 8 or 10 neighbours at 2.60–3.27 Å.

VASP's OSZICAR for S12 at 5 GPa, and the stress from its OUTCAR, to which the script adds a correction for the finite basis (the Pulay stress):
       N       E                     dE             d eps       ncg     rms          rms(c)
DAV:   1     0.480644179509E+04    0.48064E+04   -0.20177E+05 17640   0.197E+03
DAV:   2    -0.339615352062E+03   -0.51461E+04   -0.49294E+04 24360   0.832E+02
DAV:   3    -0.108351913845E+04   -0.74390E+03   -0.70798E+03 26415   0.307E+02
DAV:   4    -0.113886346803E+04   -0.55344E+02   -0.51401E+02 28440   0.849E+01
DAV:   5    -0.114289665446E+04   -0.40332E+01   -0.38640E+01 28695   0.186E+01
DAV:   6    -0.114331176718E+04   -0.41511E+00   -0.40600E+00 30165   0.484E+00    0.389E+02
DAV:   7    -0.100263192580E+04    0.14068E+03   -0.13196E+01 24990   0.187E+01    0.396E+02
DAV:   8    -0.103803797763E+04   -0.35406E+02   -0.66785E+01 28365   0.280E+01    0.579E+02
DAV:   9    -0.100932735409E+04    0.28711E+02   -0.37171E+02 28620   0.771E+01    0.624E+01
DAV:  10    -0.998084056406E+03    0.11243E+02   -0.40989E+01 25830   0.220E+01    0.112E+02
DAV:  11    -0.999646754245E+03   -0.15627E+01   -0.38948E+00 25320   0.544E+00    0.695E+01
DAV:  12    -0.998604595732E+03    0.10422E+01   -0.28428E+00 30060   0.443E+00    0.806E+01
DAV:  13    -0.999328679685E+03   -0.72408E+00   -0.11163E+00 24375   0.313E+00    0.289E+01
DAV:  14    -0.998654547482E+03    0.67413E+00   -0.17777E+00 27150   0.436E+00    0.437E+01
DAV:  15    -0.998627932989E+03    0.26614E-01   -0.14897E-01 26670   0.127E+00    0.299E+01
DAV:  16    -0.998567255833E+03    0.60677E-01   -0.62959E-02 26430   0.611E-01    0.270E+01
DAV:  17    -0.998523227608E+03    0.44028E-01   -0.64640E-02 26490   0.811E-01    0.203E+01
DAV:  18    -0.998334078406E+03    0.18915E+00   -0.10225E+00 24675   0.331E+00    0.361E+00
DAV:  19    -0.998329617946E+03    0.44605E-02   -0.71784E-02 28050   0.113E+00    0.265E+00
DAV:  20    -0.998330788013E+03   -0.11701E-02   -0.10157E-02 28140   0.260E-01    0.174E+00
DAV:  21    -0.998323597919E+03    0.71901E-02   -0.12129E-02 25005   0.353E-01    0.315E+00
DAV:  22    -0.998322621862E+03    0.97606E-03   -0.83881E-03 26445   0.285E-01    0.357E+00
DAV:  23    -0.998325019911E+03   -0.23980E-02   -0.64911E-03 25920   0.266E-01    0.289E+00
DAV:  24    -0.998324588416E+03    0.43150E-03   -0.11735E-03 26205   0.113E-01    0.348E+00
DAV:  25    -0.998324491878E+03    0.96539E-04   -0.21301E-04 26385   0.412E-02    0.394E+00
DAV:  26    -0.998324407123E+03    0.84755E-04   -0.38124E-04 25875   0.711E-02    0.254E+00
DAV:  27    -0.998324379062E+03    0.28061E-04   -0.15699E-03 26025   0.141E-01    0.192E+00
DAV:  28    -0.998324480283E+03   -0.10122E-03   -0.97350E-04 27450   0.102E-01    0.971E-01
DAV:  29    -0.998324380288E+03    0.99995E-04   -0.19670E-04 24870   0.463E-02    0.992E-01
DAV:  30    -0.998324340132E+03    0.40155E-04   -0.43036E-05 20775   0.209E-02    0.790E-01
DAV:  31    -0.998324329145E+03    0.10988E-04   -0.50188E-06 12945   0.975E-03    0.772E-01
DAV:  32    -0.998324307565E+03    0.21579E-04   -0.51019E-06 11730   0.858E-03    0.761E-01
DAV:  33    -0.998324240519E+03    0.67046E-04   -0.11509E-04 26025   0.298E-02    0.303E-01
DAV:  34    -0.998324240399E+03    0.11978E-06   -0.76870E-06 14385   0.961E-03
   1 F= -.99832424E+03 E0= -.99826690E+03  d E =-.114682E+00
  in kB      47.40119    47.29297    47.68818    -0.00000     0.00000     0.19474
  external pressure =       47.46 kB  Pullay stress =        0.00 kB

Hf2Ga at 5 GPa, as DFT relaxed it:
I4/mcm; a 6.564, b 6.564, c 5.198, α 90.0, β 90.0, γ 90.0
Hf 8h 0.154 0.346 0.000
Ga 4a 0.000 0.000 0.750
Hf has 11 neighbours at 2.81–3.29 Å; Ga has 10 neighbours at 2.60–2.81 Å.

VASP's OSZICAR for Hf2Ga at 5 GPa, and the stress from its OUTCAR, to which the script adds a correction for the finite basis (the Pulay stress):
       N       E                     dE             d eps       ncg     rms          rms(c)
DAV:   1    -0.214855717190E+03   -0.21486E+03   -0.51106E+00 11668   0.138E+01    0.844E+01
DAV:   2    -0.214832147953E+03    0.23569E-01   -0.32925E-01 17764   0.368E+00    0.585E+01
DAV:   3    -0.214838018984E+03   -0.58710E-02   -0.11028E-01 15960   0.222E+00    0.776E+00
DAV:   4    -0.214832936207E+03    0.50828E-02   -0.17606E-02 16412   0.111E+00    0.145E+00
DAV:   5    -0.214832472261E+03    0.46395E-03   -0.13525E-03 17058   0.221E-01    0.172E+00
DAV:   6    -0.214832350276E+03    0.12198E-03   -0.10487E-03 16200   0.115E-01    0.593E-01
DAV:   7    -0.214832340167E+03    0.10109E-04   -0.79264E-05 14836   0.237E-02    0.139E-01
DAV:   8    -0.214832345000E+03   -0.48326E-05   -0.16763E-05 13528   0.105E-02    0.246E-02
DAV:   9    -0.214832344557E+03    0.44271E-06   -0.44363E-07  8768   0.451E-03
   1 F= -.21483234E+03 E0= -.21482140E+03  d E =-.218896E-01
  in kB      44.28441    44.28441    49.82295     0.00000    -0.00000     0.00000
  external pressure =       46.13 kB  Pullay stress =        0.00 kB

HfMo2 at 5 GPa, as DFT relaxed it:
Fd-3m (origin choice 1); a 7.469, b 7.469, c 7.469, α 90.0, β 90.0, γ 90.0
Hf 8a 0.500 0.000 0.500
Mo 16d 0.125 0.625 0.125
Hf has 16 neighbours at 3.10–3.23 Å; Mo has 12 neighbours at 2.64–3.10 Å.

VASP's OSZICAR for HfMo2 at 5 GPa, and the stress from its OUTCAR, to which the script adds a correction for the finite basis (the Pulay stress):
       N       E                     dE             d eps       ncg     rms          rms(c)
DAV:   1    -0.202763670580E+03   -0.20276E+03   -0.37641E+00  3984   0.942E+00    0.610E+01
DAV:   2    -0.202627229322E+03    0.13644E+00   -0.15719E+00  5936   0.425E+00    0.400E+01
DAV:   3    -0.203168940762E+03   -0.54171E+00   -0.40498E+00  6272   0.842E+00    0.143E+01
DAV:   4    -0.202525065531E+03    0.64388E+00   -0.18982E+00  6368   0.518E+00    0.573E+00
DAV:   5    -0.202560863753E+03   -0.35798E-01   -0.56408E-02  5712   0.121E+00    0.284E+00
DAV:   6    -0.202560844992E+03    0.18761E-04   -0.17633E-03  5168   0.234E-01    0.122E+00
DAV:   7    -0.202560844041E+03    0.95100E-06   -0.11048E-04  5536   0.725E-02    0.142E+00
DAV:   8    -0.202560786903E+03    0.57138E-04   -0.22973E-04  5968   0.949E-02    0.425E-01
DAV:   9    -0.202560792995E+03   -0.60915E-05   -0.94703E-06  4880   0.196E-02    0.113E-01
DAV:  10    -0.202560793913E+03   -0.91834E-06   -0.12639E-06  3248   0.705E-03
   1 F= -.20256079E+03 E0= -.20255704E+03  d E =-.751752E-02
  in kB      45.33057    45.33057    45.33057     0.00000    -0.00000     0.00000
  external pressure =       45.33 kB  Pullay stress =        0.00 kB

Hf at 5 GPa, as DFT relaxed it:
P63/mmc; a 3.139, b 3.139, c 4.965, α 90.0, β 90.0, γ 120.0
Hf 2c 0.333 0.667 0.250
Hf has 12 neighbours at 3.07–3.14 Å.

VASP's OSZICAR for Hf at 5 GPa, and the stress from its OUTCAR, to which the script adds a correction for the finite basis (the Pulay stress):
       N       E                     dE             d eps       ncg     rms          rms(c)
DAV:   1    -0.949962532803E+02   -0.94996E+02   -0.19392E+00  5112   0.658E+00    0.671E+01
DAV:   2    -0.949829943835E+02    0.13259E-01   -0.19539E-02  5904   0.735E-01    0.448E+01
DAV:   3    -0.949812389738E+02    0.17554E-02   -0.34759E-02  5160   0.891E-01    0.495E+00
DAV:   4    -0.949794086230E+02    0.18304E-02   -0.35968E-03  5664   0.287E-01    0.170E+00
DAV:   5    -0.949794590816E+02   -0.50459E-04   -0.29682E-05  5576   0.293E-02    0.393E-01
DAV:   6    -0.949794694346E+02   -0.10353E-04   -0.94482E-07  5176   0.581E-03    0.514E-02
DAV:   7    -0.949794678462E+02    0.15884E-05   -0.32791E-08  3184   0.112E-03    0.285E-03
DAV:   8    -0.949794676280E+02    0.21821E-06   -0.34770E-08  3032   0.118E-03
   1 F= -.94979468E+02 E0= -.94976173E+02  d E =-.658899E-02
  in kB      49.48975    49.48975    46.71159     0.00000     0.00000    -0.00000
  external pressure =       48.56 kB  Pullay stress =        0.00 kB
